# The study of self-trapping for F1-1: Ca3Sc2P4O16

Its other runs
| Program | Run | Functional | Cutoff or basis | Atoms | k-mesh | Energy (eV) | Levels round the gap (eV) |
| --- | --- | --- | --- | --- | --- | --- | --- |
| VASP | supercell | pbesol | 300 eV | 100 | one point | −794.13765 | 1.981 1.995 6.537 6.582 |
| VASP | supercell | r2scan+rvv10 | 420 eV | 100 | one point | −998.09312 | 1.306 1.310 6.340 6.381 |
| VASP | supercell distorted for a carrier | pbesol | 300 eV | 100 | one point | −793.38934 | 2.179 2.194 5.285 5.556 |
| VASP | supercell distorted for a carrier | pbesol | 300 eV | 100 | one point | −793.35979 | 2.126 2.158 5.405 5.559 |
| VASP | supercell distorted for a carrier | pbesol | 300 eV | 100 | one point | −793.33263 | 2.116 2.129 5.672 5.757 |
| VASP | supercell distorted for a carrier | pbesol | 300 eV | 100 | one point | −793.38354 | 2.130 2.158 5.049 5.246 |
| VASP | supercell distorted for a carrier | r2scan+rvv10 | 420 eV | 100 | one point | −997.24570 | 1.476 1.502 4.680 4.872 |
| VASP | supercell distorted for a carrier | r2scan+rvv10 | 420 eV | 100 | one point | −997.24716 | 1.529 1.532 4.940 5.200 |
| VASP | supercell | pbesol | 300 eV | 100 | one point | −794.13749 | 1.967 1.988 6.529 6.571 |
| VASP | supercell | pbesol | 300 eV | 100 | one point | −794.13907 | 1.979 1.997 6.543 6.588 |
| VASP | supercell distorted for a carrier | pbesol | 300 eV | 100 | one point | −793.69890 | 2.135 2.152 5.686 5.712 |
| VASP | supercell distorted for a carrier | pbesol | 300 eV | 100 | one point | −793.70946 | 2.133 2.152 5.690 5.725 |
| VASP | supercell distorted for a carrier | r2scan+rvv10 | 420 eV | 100 | one point | −997.62498 | 1.479 1.482 5.405 5.442 |
